# Phonons of PdS2Cl6 in DFT: Pd2SCl6

Calculated with VASP (r²SCAN+rVV10) and phonopy.

## The displacements

| Run | Atom | Displacement (Å) | Energy above the undisplaced cell (meV) | Restoring force over displacement (eV/Å²) | Electronic steps |
| --- | --- | --- | --- | --- | --- |
| 1 | S 1 | −0.0152 −0.0129 0.0001 | 2.25 | 11.150 | 10 |
| 2 | S 1 | −0.0108 0.0087 0.0145 | 3.03 | 15.350 | 10 |
| 3 | S 1 | −0.0134 0.0038 −0.0143 | 2.36 | 12.571 | 10 |
| 4 | Cl 11 | −0.0152 −0.0129 0.0001 | 0.92 | 4.257 | 10 |
| 5 | Cl 11 | −0.0108 0.0087 0.0145 | 1.45 | 6.942 | 10 |
| 6 | Cl 11 | −0.0134 0.0038 −0.0143 | 1.01 | 5.808 | 10 |
| 7 | Cl 16 | −0.0152 −0.0129 0.0001 | 1.62 | 7.550 | 10 |
| 8 | Cl 16 | −0.0108 0.0087 0.0145 | 0.68 | 3.822 | 10 |
| 9 | Cl 16 | −0.0134 0.0038 −0.0143 | 0.40 | 2.179 | 10 |
| 10 | Cl 26 | −0.0152 −0.0129 0.0001 | 0.42 | 2.281 | 10 |
| 11 | Cl 26 | −0.0108 0.0087 0.0145 | 1.36 | 6.728 | 10 |
| 12 | Cl 26 | −0.0134 0.0038 −0.0143 | 0.98 | 4.826 | 10 |
| 13 | Pd 41 | −0.0152 −0.0129 0.0001 | 3.99 | 19.962 | 10 |
| 14 | Pd 41 | −0.0108 0.0087 0.0145 | 2.24 | 11.256 | 10 |
| 15 | Pd 41 | −0.0134 0.0038 −0.0143 | 1.74 | 8.748 | 10 |
| 16 | S 1 | 0.0152 0.0129 −0.0001 | 2.13 | 10.811 | 10 |
| 17 | S 1 | 0.0108 −0.0087 −0.0145 | 2.97 | 14.734 | 10 |
| 18 | S 1 | 0.0134 −0.0038 0.0143 | 2.60 | 12.281 | 10 |
| 19 | Cl 11 | 0.0152 0.0129 −0.0001 | 0.79 | 4.314 | 10 |
| 20 | Cl 11 | 0.0108 −0.0087 −0.0145 | 1.28 | 6.688 | 10 |
| 21 | Cl 11 | 0.0134 −0.0038 0.0143 | 1.33 | 5.912 | 10 |
| 22 | Cl 16 | 0.0152 0.0129 −0.0001 | 1.29 | 7.050 | 10 |
| 23 | Cl 16 | 0.0108 −0.0087 −0.0145 | 0.86 | 3.911 | 10 |
| 24 | Cl 16 | 0.0134 −0.0038 0.0143 | 0.47 | 2.183 | 10 |
| 25 | Cl 26 | 0.0152 0.0129 −0.0001 | 0.49 | 2.296 | 10 |
| 26 | Cl 26 | 0.0108 −0.0087 −0.0145 | 1.37 | 6.985 | 10 |
| 27 | Cl 26 | 0.0134 −0.0038 0.0143 | 0.96 | 4.894 | 10 |
| 28 | Pd 41 | 0.0152 0.0129 −0.0001 | 3.99 | 19.963 | 10 |
| 29 | Pd 41 | 0.0108 −0.0087 −0.0145 | 2.24 | 11.254 | 10 |
| 30 | Pd 41 | 0.0134 −0.0038 0.0143 | 1.74 | 8.749 | 10 |

## The run that the report quotes

```
DAV:   4    -0.376149769871E+03   -0.18120E-02   -0.50429E-02  5144   0.591E-01    0.488E-01
DAV:   5    -0.376149596911E+03    0.17296E-03   -0.10168E-02  6232   0.535E-01    0.189E-01
DAV:   6    -0.376149357067E+03    0.23984E-03   -0.18317E-03  5784   0.257E-01    0.136E-01
DAV:   7    -0.376149379560E+03   -0.22493E-04   -0.43233E-04  5296   0.650E-02    0.450E-02
DAV:   8    -0.376149397299E+03   -0.17739E-04   -0.70134E-05  5928   0.480E-02    0.169E-02
DAV:   9    -0.376149391371E+03    0.59281E-05   -0.10582E-05  4320   0.120E-02    0.635E-03
DAV:  10    -0.376149390347E+03    0.10243E-05   -0.14763E-06  2336   0.497E-03
   1 F= -.37614939E+03 E0= -.37614939E+03  d E =-.104617E-26
```

```
  FREE ENERGIE OF THE ION-ELECTRON SYSTEM (eV)
  ---------------------------------------------------
  free  energy   TOTEN  =      -376.14939035 eV

  energy  without entropy=     -376.14939035  energy(sigma->0) =     -376.14939035
 POSITION                                       TOTAL-FORCE (eV/Angst)
 -----------------------------------------------------------------------------------
    -14.33155     -3.61564     -6.03523         0.064643      0.064460      0.029215
    -15.91514      1.08384      1.75791        -0.002657      0.007121     -0.004004
    -11.68855      1.10365      1.74415        -0.002637      0.008254     -0.005407
     -7.46195      1.12346      1.73039        -0.002607      0.006794     -0.004198
     -3.23536      1.14327      1.71663        -0.001207      0.005621     -0.005447
    -13.67100     -1.22250     -1.66159         0.002508     -0.006132      0.005049
     -9.44441     -1.20269     -1.67535         0.002393     -0.004690      0.003885
     -5.21782     -1.18288     -1.68911         0.002435     -0.005870      0.005283
     -6.80141      3.51659      6.10403         0.065770      0.047290      0.034320
    -17.89759     -1.24231     -1.64783         0.003925     -0.007262      0.003835
    -13.14957     -0.45403     -3.45685        -0.000727      0.005389     -0.009415
     -8.92298     -0.43422     -3.47061        -0.001756      0.004642     -0.009403
    -10.50657      4.26526      4.32253        -0.000659      0.005208     -0.009705
    -14.32208     -2.54139      4.35214        -0.010495     -0.001012     -0.021914
    -10.09549     -2.52158      4.33838        -0.000894      0.005350     -0.009260
     -7.02691      1.28616     -1.23308         0.000929      0.011633     -0.002159
    -10.84242     -5.52048     -1.20346         0.004809      0.007175      0.000280
    -12.42601     -0.82101      6.58967         0.094471      0.096493     -0.085844
    -15.48009      1.24654     -1.20556         0.000476      0.010477     -0.001196
    -11.25350      1.26635     -1.21932         0.001029      0.010483     -0.001227
     -5.65286     -1.34559      1.27436        -0.000920     -0.010781      0.001331
     -8.70694      0.72196     -6.52087         0.086298      0.068525     -0.076132
    -10.29053      5.42144      1.27226         0.003648     -0.014373      0.002849
    -14.10604     -1.38520      1.30188        -0.000369     -0.009681      0.000247
     -9.87945     -1.36539      1.28812        -0.000359     -0.010700      0.001207
     -8.11448     -3.92515      1.71786        -0.006039      0.005705      0.007670
    -11.16856     -1.85760     -6.07737         0.000327     -0.002141      0.001407
    -12.75215      2.84188      1.71576         0.000047     -0.002366      0.001230
     -8.52556      2.86169      1.70200        -0.000229     -0.002260      0.001438
    -12.34107     -3.94496      1.73162        -0.000401     -0.001999      0.001962
    -12.60740     -2.96073     -1.63320        -0.000041      0.002029     -0.001764
     -8.38081     -2.94092     -1.64696         0.000249      0.001887     -0.002043
     -9.96439      1.75856      6.14617         0.000492      0.002039     -0.001861
    -13.01848      3.82610     -1.64906        -0.005526      0.009335      0.004048
     -8.79188      3.84591     -1.66282        -0.000092      0.002140     -0.001240
     -6.81087      2.44234     -4.28334        -0.009374     -0.012155     -0.002873
    -10.62639     -4.36430     -4.25373         0.001003     -0.005451      0.008965
    -12.20997      0.33518      3.53941        -0.000139     -0.006056      0.009151
     -7.98338      0.35499      3.52565         0.000876     -0.005337      0.009113
    -11.03746      2.42253     -4.26958         0.000687     -0.005372      0.009408
     -8.02686     -6.81351      0.04329        -0.292394     -0.271806      0.112803
    -16.90636     -0.07924      0.05504         0.001790     -0.001094     -0.000096
    -12.67977     -0.05943      0.04128        -0.000486     -0.000260      0.000304
     -8.45318     -0.03962      0.02752        -0.000512     -0.000256      0.000295
     -4.22659     -0.01981      0.01376         0.001716     -0.000994     -0.000105
 -----------------------------------------------------------------------------------
    total drift:                                0.000068     -0.000162      0.000048
```

## Frequencies at the wave vectors that the supercell holds, in THz

(−0.200, 0.400, 0.400): 0.72 1.26 1.36 1.72 1.89 2.48 2.56 2.69 2.89 3.23 3.73 3.77 4.15 4.29 4.43 5.20 5.50 6.72 6.99 8.39 8.62 9.52 10.69 13.24 13.61 14.35 14.75

(−0.400, −0.200, −0.200): 1.03 1.17 1.60 1.81 2.09 2.27 2.41 2.54 2.68 3.32 3.69 3.84 4.13 4.24 4.56 5.15 5.36 6.62 7.00 8.34 8.58 9.49 10.77 13.26 13.51 14.25 14.44

Further known sources of error: the phonons' missing dipole–dipole term.
